# The study of a defect in HSE06 for F1-1: Sc2SnI8

Its self-consistent runs, the preliminary ones and those for corrections included. Energies and band edges depend on the cutoff and k-points, and different programs and functionals share no zero. A gap that is reported also takes in k-points off these meshes
| Program | Functional | Cutoff (eV) | Cell | Å³/atom | k-points | Energy (eV) | Band edges on its mesh (eV) | Pressure (GPa) | Largest force (eV/Å) |
| --- | --- | --- | --- | --- | --- | --- | --- | --- | --- |
| Our DFT code | r2scan+rvv10 | 500 | Sc4Sn2I16 | 39.310 | 7 | −141073.82599 | 5.0573 7.0367 | −0.144 | 0.0240 |
| Our DFT code | r2scan+rvv10 | 500 | Sc4Sn2I16 | 38.980 | 7 | −141073.82930 | 5.1714 7.1341 | −0.000 | 0.0018 |
| Our DFT code | r2scan+rvv10 | 500 | Sc4Sn2I16 | 38.980 | 31 | −141073.82875 | 5.2318 7.1225 | 0.000 | 0.0019 |
| Our DFT code | r2scan (the frozen core as stored) | 500 | Sc4Sn2I16 | 38.980 | 7 | −141114.26527 | 5.1838 7.1536 | 0.711 | 0.0200 |
| Our DFT code | r2scan (the frozen core as stored) | 500 | Sc4Sn2I16 | 38.980 | 31 | −141114.26474 | 5.2425 7.1428 | 0.712 | 0.0203 |
| Our DFT code | r2scan (the frozen core as stored) | 500 | Sc4Sn2I16 | 38.980 | 31 | −141114.26474 | 5.2425 7.1428 |  |  |
| Our DFT code | hse06 (the frozen core as stored) | 500 | Sc4Sn2I16 | 38.980 | 4 | −140906.86086 | 4.9493 7.5834 |  |  |
| Our DFT code | r2scan (the frozen core as stored) | 500 | Sc4Sn2I16 | 38.980 | 14 | −141114.26469 | 5.2011 7.1366 | 0.712 | 0.0202 |
| VASP | r2scan | 330 | Sc4Sn2I16 | 38.980 | 14 | −514.06232 |  | 0.692 | 0.0074 |
| VASP | r2scan+rvv10 | 330 | Sc4Sn2I16 | 38.980 | 14 | −508.55625 |  | 0.089 | 0.0394 |
| Our DFT code | r2scan | 500 | Sc4Sn2I16 | 38.980 | 7 | −141114.27891 | 5.1847 7.1536 | 0.713 | 0.0194 |
| Our DFT code | r2scan | 500 | Sc4Sn2I16 | 38.980 | 31 | −141114.27837 | 5.2434 7.1428 | 0.713 | 0.0197 |
| Our DFT code | r2scan | 500 | Sc4Sn2I16 | 38.980 | 7 | −141114.27891 | 5.1847 7.1536 |  |  |
| Our DFT code | r2scan | 500 | Sc4Sn2I16 | 38.980 | 13 | −141114.27851 | 5.2255 7.1435 |  |  |

Its other runs
| Program | Run | Functional | Cutoff or basis | Atoms | k-mesh | Charge | Energy (eV) | Levels round the gap (eV) |
| --- | --- | --- | --- | --- | --- | --- | --- | --- |
| VASP | supercell | pbesol | 300 eV | 66 | one point |  | −257.62113 | 2.240 2.456 4.191 4.220 |
| VASP | supercell | pbesol | 300 eV | 66 | one point | +1 | −254.26661 | 2.272 2.465 2.765 4.229 |
| VASP | supercell | pbesol | 300 eV | 66 | one point | +1 | −254.33226 | 2.300 2.504 2.753 4.232 |
| VASP | supercell | pbesol | 300 eV | 66 | one point | -1 | −248.94904 | 2.460 2.631 4.222 4.249 |
| VASP | supercell | pbesol | 300 eV | 66 | one point | -1 | −248.94790 | 2.466 2.640 4.216 4.243 |
| VASP | supercell | pbesol | 300 eV | 66 | one point | -1 | −248.94873 | 2.459 2.643 4.218 4.244 |
| VASP | supercell | pbesol | 300 eV | 66 | one point | -1 | −248.94837 | 2.460 2.645 4.221 4.248 |
| VASP | supercell | pbesol | 300 eV | 66 | one point | -1 | −248.94780 | 2.462 2.638 4.223 4.248 |
| VASP | supercell | pbesol | 300 eV | 66 | one point |  | −251.63548 | 2.479 2.648 4.232 4.249; 2.268 2.484 2.756 4.234 |
| VASP | supercell | pbesol | 300 eV | 66 | one point |  | −251.63532 | 2.478 2.632 4.231 4.247; 2.278 2.483 2.739 4.232 |
| VASP | supercell | pbesol | 300 eV | 66 | one point |  | −251.63596 | 2.478 2.647 4.234 4.250; 2.269 2.483 2.755 4.236 |
| VASP | supercell | r2scan+rvv10 | 330 eV | 66 | one point |  | −1525.67635 | 2.334 2.556 4.497 4.521 |
| VASP | supercell | r2scan+rvv10 | 330 eV | 66 | one point | +1 | −1537.59357 | 2.426 2.641 2.990 4.576 |
| VASP | supercell | r2scan+rvv10 | 330 eV | 66 | one point | -1 | −1531.78230 | 2.593 2.830 4.560 4.590 |
| VASP | supercell | r2scan+rvv10 | 330 eV | 66 | one point |  | −1534.71060 | 2.613 2.793 4.576 4.594; 2.398 2.619 3.043 4.578 |
| VASP | supercell distorted for a carrier | pbesol | 300 eV | 66 | one point | -1 | −248.71269 | 2.440 3.081 4.196 4.226 |
| VASP | supercell distorted for a carrier | pbesol | 300 eV | 66 | one point | -1 | −248.67804 | 2.440 3.116 4.193 4.224 |
| VASP | supercell distorted for a carrier | pbesol | 300 eV | 66 | one point | -1 | −248.71582 | 2.440 3.077 4.196 4.225 |
| VASP | supercell distorted for a carrier | pbesol | 300 eV | 66 | one point | -1 | −248.70479 | 2.442 3.090 4.194 4.223 |
| VASP | supercell distorted for a carrier | pbesol | 300 eV | 66 | one point | -1 | −248.01521 | 2.744 3.139 4.211 4.247 |
| VASP | supercell distorted for a carrier | r2scan+rvv10 | 330 eV | 66 | one point | -1 | −1531.53876 | 2.555 3.314 4.525 4.565 |
| VASP | supercell | pbesol | 300 eV | 66 | one point | -1 | −248.94831 | 2.464 2.641 4.216 4.243 |
| VASP | supercell | hse06 | 330 eV | 66 | one point | +1 | −288.57857 | 2.186 2.401 3.094 4.982 |
| VASP | supercell | hse06 | 330 eV | 66 | one point |  | −292.92343 | 2.077 2.303 4.913 4.933 |
| VASP | supercell | hse06 | 330 eV | 66 | one point |  | −285.67699 | 2.360 2.574 4.985 5.003; 2.145 2.368 3.149 4.987 |
| VASP | supercell | hse06 | 330 eV | 66 | one point | -1 | −282.80711 | 2.334 2.612 4.962 4.996 |
| VASP | supercell | hse06 | 330 eV | 66 | one point |  | −285.64101 | 2.351 2.553 4.974 4.994; 2.137 2.358 3.127 4.976 |
